# Searches of neighbouring compositions: YbTi6CoSbAuF36

DFT here is VASP in r²SCAN+rVV10. “The potential” is a learned interatomic potential.

CoSb2F13, as DFT relaxed it:
P-1; a 4.844, b 9.185, c 10.047, α 80.1, β 76.5, γ 85.3
Co 2i 0.818 0.234 0.969
Sb 2i 0.655 0.000 0.704
Sb 2i 0.381 0.505 0.770
F 2i 0.561 0.122 0.122
F 2i 0.448 0.126 0.401
F 2i 0.056 0.379 0.813
F 2i 0.723 0.121 0.840
F 2i 0.680 0.882 0.289
F 2i 0.872 0.127 0.561
F 2i 0.126 0.136 0.987
F 2i 0.967 0.881 0.742
F 2i 0.395 0.619 0.343
F 2i 0.148 0.614 0.911
F 2i 0.764 0.379 0.369
F 2i 0.676 0.620 0.773
F 2i 0.508 0.629 0.070
Co has 5 F at 1.71–2.03 Å; Sb has 6 F at 1.84–2.02 Å.

The relaxation of CoSb2F13 on the coarser k-mesh, printed by the script:
step   energy/eV  volume/Å³  force/(eV/Å)  pressure/GPa  cycles
   1  -277.40111    436.466        0.6444         2.644      25
   2  -277.41019    427.793        0.6658         3.101      18
   3  -277.53687    426.081        0.0911         0.051      15
   4   -277.5349    431.208        0.1092        -0.447      16
   5  -277.54705    429.085        0.0507        -0.049      18
   6  -277.54627    425.586        0.0612         0.195      16
   7  -277.55156    427.272         0.018         0.051      16
   8  -277.54835    430.333        0.0369        -0.229      15
   9  -277.55144    429.131        0.0074        -0.164      12
  10  -277.55201    427.766        0.0062        -0.111      13

VASP's OSZICAR for CoSb2F13, on the final 5×3×3 k-mesh:
       N       E                     dE             d eps       ncg     rms          rms(c)
DAV:   1     0.878811442981E+04    0.87881E+04   -0.87913E+04 30088   0.135E+04
DAV:   2     0.370392451053E+04   -0.50842E+04   -0.43556E+04 25720   0.285E+03
DAV:   3     0.772680503086E+03   -0.29312E+04   -0.26859E+04 28672   0.977E+02
DAV:   4    -0.115538418165E+03   -0.88822E+03   -0.82791E+03 31784   0.648E+02
DAV:   5    -0.344318749417E+03   -0.22878E+03   -0.21934E+03 31680   0.537E+02
DAV:   6    -0.405887988567E+03   -0.61569E+02   -0.59650E+02 32208   0.335E+02    0.795E+01
DAV:   7    -0.276166190474E+03    0.12972E+03   -0.19010E+02 30288   0.295E+02    0.460E+01
DAV:   8    -0.276450087220E+03   -0.28390E+00   -0.54550E+01 29872   0.168E+02    0.358E+01
DAV:   9    -0.275960573628E+03    0.48951E+00   -0.32473E+01 32064   0.143E+02    0.188E+01
DAV:  10    -0.277520510219E+03   -0.15599E+01   -0.13263E+01 32320   0.546E+01    0.151E+01
DAV:  11    -0.277862920399E+03   -0.34241E+00   -0.22039E+00 30312   0.271E+01    0.123E+01
DAV:  12    -0.277642844862E+03    0.22008E+00   -0.13703E+00 32256   0.258E+01    0.266E+00
DAV:  13    -0.277545664625E+03    0.97180E-01   -0.52774E-01 31232   0.203E+01    0.195E+00
DAV:  14    -0.277549394176E+03   -0.37296E-02   -0.12095E-01 28168   0.778E+00    0.543E-01
DAV:  15    -0.277551446889E+03   -0.20527E-02   -0.39590E-02 32344   0.294E+00    0.540E-01
DAV:  16    -0.277551568025E+03   -0.12114E-03   -0.42717E-03 30832   0.140E+00    0.358E-01
DAV:  17    -0.277551911399E+03   -0.34337E-03   -0.24051E-03 32096   0.106E+00    0.165E-01
DAV:  18    -0.277552027779E+03   -0.11638E-03   -0.87312E-04 31680   0.761E-01    0.157E-01
DAV:  19    -0.277552089679E+03   -0.61900E-04   -0.28574E-04 29272   0.286E-01    0.963E-02
DAV:  20    -0.277552105068E+03   -0.15389E-04   -0.11902E-04 17920   0.253E-01    0.531E-02
DAV:  21    -0.277552137092E+03   -0.32024E-04   -0.96206E-05 19816   0.158E-01    0.263E-02
DAV:  22    -0.277552158604E+03   -0.21512E-04   -0.39646E-05 15304   0.110E-01    0.229E-02
DAV:  23    -0.277552171563E+03   -0.12959E-04   -0.26262E-05 13480   0.115E-01    0.281E-02
DAV:  24    -0.277552179887E+03   -0.83238E-05   -0.36925E-05 15352   0.628E-02
   1 F= -.27755218E+03 E0= -.27755218E+03  d E =-.539408E-11  mag=     8.0000

Co2F5, as DFT relaxed it:
C2221; a 4.706, b 14.562, c 4.590, α 90.0, β 90.0, γ 90.0
Co 4b 0.500 0.808 0.250
Co 4b 0.000 0.910 0.750
F 8c 0.808 0.604 0.995
F 8c 0.675 0.700 0.468
F 4a 0.168 0.000 0.500
Co has 6 F at 1.87–2.06 Å.

The relaxation of Co2F5 on the coarser k-mesh, printed by the script:
step   energy/eV  volume/Å³  force/(eV/Å)  pressure/GPa  cycles
   1  -114.79686    157.938        0.7048         0.684       5
   2  -114.88682    156.857         0.214         0.514      22
   3  -114.89795    157.111        0.0481         0.178      20
   4  -114.89844    157.268        0.0131         0.048      17

VASP's OSZICAR for Co2F5, on the final 7×8×5 k-mesh:
       N       E                     dE             d eps       ncg     rms          rms(c)
DAV:   1     0.413925091847E+04    0.41393E+04   -0.67827E+04 47144   0.427E+03
DAV:   2     0.968269524041E+03   -0.31710E+04   -0.28487E+04 45820   0.151E+03
DAV:   3    -0.111103425807E+02   -0.97938E+03   -0.91600E+03 58526   0.940E+02
DAV:   4    -0.162768206310E+03   -0.15166E+03   -0.13432E+03 58600   0.430E+02
DAV:   5    -0.186423655077E+03   -0.23655E+02   -0.22385E+02 59712   0.232E+02
DAV:   6    -0.189324375789E+03   -0.29007E+01   -0.27801E+01 60024   0.670E+01    0.378E+01
DAV:   7    -0.116582465516E+03    0.72742E+02   -0.11926E+02 52760   0.237E+02    0.169E+01
DAV:   8    -0.117830702365E+03   -0.12482E+01   -0.32947E+01 60432   0.120E+02    0.364E+01
DAV:   9    -0.113901823479E+03    0.39289E+01   -0.98041E+00 56560   0.799E+01    0.111E+01
DAV:  10    -0.114605252216E+03   -0.70343E+00   -0.27428E+00 58016   0.394E+01    0.769E+00
DAV:  11    -0.114709669124E+03   -0.10442E+00   -0.15121E+00 54480   0.364E+01    0.450E+00
DAV:  12    -0.114791376655E+03   -0.81708E-01   -0.77163E-01 59184   0.226E+01    0.256E+00
DAV:  13    -0.114886007763E+03   -0.94631E-01   -0.24324E-01 54928   0.116E+01    0.425E+00
DAV:  14    -0.114877227681E+03    0.87801E-02   -0.44337E-02 59264   0.975E+00    0.298E+00
DAV:  15    -0.114878192252E+03   -0.96457E-03   -0.86207E-02 57880   0.135E+01    0.972E-01
DAV:  16    -0.114896135893E+03   -0.17944E-01   -0.66838E-02 60472   0.655E+00    0.164E+00
DAV:  17    -0.114891363464E+03    0.47724E-02   -0.18428E-02 53472   0.865E+00    0.620E-01
DAV:  18    -0.114893876472E+03   -0.25130E-02   -0.41564E-02 59224   0.552E+00    0.106E+00
DAV:  19    -0.114894271628E+03   -0.39516E-03   -0.45489E-03 59240   0.363E+00    0.559E-01
DAV:  20    -0.114895244350E+03   -0.97272E-03   -0.23653E-03 60448   0.217E+00    0.358E-01
DAV:  21    -0.114895663935E+03   -0.41959E-03   -0.16683E-03 56856   0.216E+00    0.134E-01
DAV:  22    -0.114896308655E+03   -0.64472E-03   -0.67359E-04 58048   0.111E+00    0.126E-01
DAV:  23    -0.114896949793E+03   -0.64114E-03   -0.60532E-04 47904   0.110E+00    0.127E-01
DAV:  24    -0.114897501663E+03   -0.55187E-03   -0.56742E-04 53424   0.103E+00    0.116E-01
DAV:  25    -0.114897982156E+03   -0.48049E-03   -0.48104E-04 51416   0.884E-01    0.961E-02
DAV:  26    -0.114898444694E+03   -0.46254E-03   -0.50996E-04 51872   0.837E-01    0.929E-02
DAV:  27    -0.114898937391E+03   -0.49270E-03   -0.45613E-04 49128   0.879E-01    0.109E-01
DAV:  28    -0.114899703273E+03   -0.76588E-03   -0.19429E-03 57776   0.173E+00    0.906E-02
DAV:  29    -0.114899698117E+03    0.51558E-05   -0.33420E-04 51512   0.462E-01    0.776E-02
DAV:  30    -0.114899705466E+03   -0.73487E-05   -0.73193E-05 35736   0.263E-01    0.899E-02
DAV:  31    -0.114897779048E+03    0.19264E-02   -0.36108E-03 55904   0.260E+00    0.189E-01
DAV:  32    -0.114897220806E+03    0.55824E-03   -0.17490E-03 56416   0.118E+00    0.225E-01
DAV:  33    -0.114898733944E+03   -0.15131E-02   -0.36036E-03 55992   0.245E+00    0.189E-01
DAV:  34    -0.114899459468E+03   -0.72552E-03   -0.14683E-03 53504   0.999E-01    0.209E-01
DAV:  35    -0.114899581709E+03   -0.12224E-03   -0.13162E-02 55872   0.482E+00    0.457E-01
DAV:  36    -0.114890532881E+03    0.90488E-02   -0.39113E-02 58384   0.681E+00    0.112E+00
DAV:  37    -0.114895766305E+03   -0.52334E-02   -0.10752E-01 55864   0.809E+00    0.181E-01
DAV:  38    -0.114901772713E+03   -0.60064E-02   -0.59151E-03 57600   0.232E+00    0.210E-01
DAV:  39    -0.114901300502E+03    0.47221E-03   -0.28816E-03 57992   0.140E+00    0.671E-02
DAV:  40    -0.114901469420E+03   -0.16892E-03   -0.59133E-03 55624   0.319E+00    0.200E-01
DAV:  41    -0.114902100947E+03   -0.63153E-03   -0.18940E-03 59472   0.879E-01    0.406E-02
DAV:  42    -0.114902175990E+03   -0.75043E-04   -0.37135E-04 46912   0.644E-01    0.635E-02
DAV:  43    -0.114902137815E+03    0.38176E-04   -0.44316E-04 49824   0.735E-01    0.921E-02
DAV:  44    -0.114902185710E+03   -0.47895E-04   -0.23135E-04 37800   0.262E-01    0.145E-02
DAV:  45    -0.114902154901E+03    0.30809E-04   -0.14441E-04 38656   0.419E-01    0.522E-02
DAV:  46    -0.114902167727E+03   -0.12826E-04   -0.11969E-04 30904   0.257E-01    0.975E-03
DAV:  47    -0.114902147165E+03    0.20562E-04   -0.67625E-05 34040   0.319E-01    0.191E-02
DAV:  48    -0.114902150958E+03   -0.37938E-05   -0.20509E-05 29952   0.539E-02
   1 F= -.11490215E+03 E0= -.11489809E+03  d E =-.813037E-02  mag=    14.0000

TiCoSbF12, as DFT relaxed it:
Pc; a 5.358, b 4.963, c 14.565, α 90.0, β 104.3, γ 90.0
Ti 2a 0.256 0.225 0.759
Co 2a 0.731 0.722 0.731
Sb 2a 0.990 0.755 0.993
F 2a 0.031 0.516 0.713
F 2a 0.356 0.365 0.870
F 2a 0.630 0.859 0.620
F 2a 0.847 0.599 0.864
F 2a 0.714 0.617 0.035
F 2a 0.802 0.067 0.950
F 2a 0.133 0.090 0.620
F 2a 0.177 0.441 0.034
F 2a 0.265 0.891 0.950
F 2a 0.519 0.394 0.714
F 2a 0.969 0.031 0.775
F 2a 0.452 0.908 0.776
Ti has 6 F at 1.72–2.08 Å; Co has 6 F at 1.71–2.00 Å; Sb has 6 F at 1.86–2.00 Å.

The relaxation of TiCoSbF12 on the coarser k-mesh, printed by the script:
step   energy/eV  volume/Å³  force/(eV/Å)  pressure/GPa  cycles
   1  -258.74065    386.619        0.6124         1.858      24
   2  -258.76495    378.934        0.6327           2.2      19
   3  -258.83844    373.773        0.0982        -0.158      19
   4  -258.84585    379.051        0.0843        -0.273      15
   5  -258.85188    377.327        0.0265        -0.112      14
   6  -258.85317    375.275        0.0337        -0.007      16

VASP's OSZICAR for TiCoSbF12, on the final 5×5×2 k-mesh:
       N       E                     dE             d eps       ncg     rms          rms(c)
DAV:   1     0.734389183225E+04    0.73439E+04   -0.10747E+05 23224   0.106E+04
DAV:   2     0.247279921167E+04   -0.48711E+04   -0.43299E+04 21128   0.223E+03
DAV:   3     0.325373959639E+03   -0.21474E+04   -0.19847E+04 22596   0.935E+02
DAV:   4    -0.239888975369E+03   -0.56526E+03   -0.52711E+03 23368   0.567E+02
DAV:   5    -0.359848983198E+03   -0.11996E+03   -0.11634E+03 23384   0.420E+02
DAV:   6    -0.393568841318E+03   -0.33720E+02   -0.32760E+02 23616   0.205E+02    0.619E+01
DAV:   7    -0.262510900919E+03    0.13106E+03   -0.31382E+02 22872   0.228E+02    0.371E+01
DAV:   8    -0.258245811669E+03    0.42651E+01   -0.58116E+01 23552   0.110E+02    0.263E+01
DAV:   9    -0.257730177791E+03    0.51563E+00   -0.30632E+01 23504   0.974E+01    0.160E+01
DAV:  10    -0.258415905034E+03   -0.68573E+00   -0.92168E+00 23288   0.392E+01    0.136E+01
DAV:  11    -0.259055466469E+03   -0.63956E+00   -0.41761E+00 22560   0.372E+01    0.420E+00
DAV:  12    -0.258787483894E+03    0.26798E+00   -0.14669E+00 21464   0.340E+01    0.543E+00
DAV:  13    -0.258847634574E+03   -0.60151E-01   -0.55864E-01 23576   0.675E+00    0.358E+00
DAV:  14    -0.258858114159E+03   -0.10480E-01   -0.10205E-01 22672   0.535E+00    0.305E+00
DAV:  15    -0.258853265730E+03    0.48484E-02   -0.29830E-02 23552   0.329E+00    0.110E+00
DAV:  16    -0.258853386017E+03   -0.12029E-03   -0.12932E-02 22600   0.150E+00    0.655E-01
DAV:  17    -0.258853021434E+03    0.36458E-03   -0.46297E-03 23512   0.132E+00    0.308E-01
DAV:  18    -0.258852941820E+03    0.79614E-04   -0.21348E-03 23360   0.602E-01    0.199E-01
DAV:  19    -0.258853027257E+03   -0.85436E-04   -0.86192E-04 23552   0.295E-01    0.138E-01
DAV:  20    -0.258853070626E+03   -0.43370E-04   -0.15519E-04 19552   0.210E-01    0.150E-01
DAV:  21    -0.258853141800E+03   -0.71173E-04   -0.22865E-04 21504   0.247E-01    0.175E-02
DAV:  22    -0.258853137586E+03    0.42140E-05   -0.41772E-05 13472   0.111E-01
   1 F= -.25885314E+03 E0= -.25885314E+03  d E =-.504598E-14  mag=     8.0000

CoF3, as DFT relaxed it:
C2/c; a 8.434, b 4.775, c 5.293, α 90.0, β 122.3, γ 90.0
Co 4d 0.250 0.750 0.000
F 8f 0.677 0.434 0.252
F 4e 0.000 0.391 0.250
Co has 6 F at 1.88–1.95 Å.

The relaxation of CoF3 on the coarser k-mesh, printed by the script:
step  energy/eV  volume/Å³  force/(eV/Å)  pressure/GPa  cycles
   1   -61.2068     81.765        0.7783        17.869      65
   2  -61.27577      83.41        0.7297        15.351      31
   3   -61.7754     86.731        0.3417         2.896       5
   4  -61.50448     86.731        0.0658         2.314      32
   5   -61.5168     88.476        0.1399         0.029      24
   6   -61.8233     89.438        0.3875         0.378      31
   7  -61.83283     90.291        0.2895          0.01      29
   8  -61.85339     90.528         0.189         0.185      21
   9  -61.86305      90.25        0.0622         0.055      22
  10  -61.86469     90.137        0.0048        -0.119      17

VASP's OSZICAR for CoF3, on the final 8×8×8 k-mesh:
       N       E                     dE             d eps       ncg     rms          rms(c)
DAV:   1     0.141967978835E+04    0.14197E+04   -0.48113E+04 58179   0.399E+03
DAV:   2     0.905791197713E+02   -0.13291E+04   -0.12508E+04 56028   0.147E+03
DAV:   3    -0.983376013631E+02   -0.18892E+03   -0.18514E+03 61116   0.553E+02
DAV:   4    -0.108355118060E+03   -0.10018E+02   -0.99144E+01 61110   0.121E+02
DAV:   5    -0.108612371578E+03   -0.25725E+00   -0.25469E+00 52587   0.178E+01
DAV:   6    -0.108662722452E+03   -0.50351E-01   -0.50266E-01 59670   0.886E+00    0.291E+01
DAV:   7    -0.647654076622E+02    0.43897E+02   -0.61217E+01 50364   0.228E+02    0.119E+01
DAV:   8    -0.615754335509E+02    0.31900E+01   -0.13916E+01 61200   0.145E+02    0.736E+00
DAV:   9    -0.617409813777E+02   -0.16555E+00   -0.12787E+00 58101   0.306E+01    0.603E+00
DAV:  10    -0.618201269993E+02   -0.79146E-01   -0.97927E-01 48807   0.351E+01    0.380E+00
DAV:  11    -0.618051964186E+02    0.14931E-01   -0.44989E-01 58932   0.267E+01    0.199E+00
DAV:  12    -0.618429560437E+02   -0.37760E-01   -0.18314E-01 55095   0.265E+01    0.118E+00
DAV:  13    -0.618466043915E+02   -0.36483E-02   -0.46148E-02 60417   0.117E+01    0.876E-01
DAV:  14    -0.618505319570E+02   -0.39276E-02   -0.97637E-03 60288   0.294E+00    0.813E-01
DAV:  15    -0.618600690472E+02   -0.95371E-02   -0.73124E-02 57807   0.124E+01    0.699E-01
DAV:  16    -0.618601482454E+02   -0.79198E-04   -0.50740E-02 60534   0.109E+01    0.375E-01
DAV:  17    -0.618612434984E+02   -0.10953E-02   -0.15385E-02 56343   0.506E+00    0.252E-01
DAV:  18    -0.618628511243E+02   -0.16076E-02   -0.49104E-03 60501   0.281E+00    0.169E-01
DAV:  19    -0.618636287022E+02   -0.77758E-03   -0.67636E-03 59754   0.254E+00    0.115E-01
DAV:  20    -0.618642157828E+02   -0.58708E-03   -0.41158E-03 60708   0.204E+00    0.117E-01
DAV:  21    -0.618644072420E+02   -0.19146E-03   -0.16157E-03 60225   0.167E+00    0.670E-02
DAV:  22    -0.618645610372E+02   -0.15380E-03   -0.30128E-03 58842   0.189E+00    0.456E-02
DAV:  23    -0.618646569474E+02   -0.95910E-04   -0.13068E-03 60228   0.116E+00    0.309E-02
DAV:  24    -0.618646977712E+02   -0.40824E-04   -0.11358E-04 56613   0.192E-01    0.232E-02
DAV:  25    -0.618647047647E+02   -0.69935E-05   -0.30002E-04 49677   0.563E-01    0.221E-02
DAV:  26    -0.618646984995E+02    0.62652E-05   -0.45168E-04 56886   0.681E-01    0.224E-02
DAV:  27    -0.618647189447E+02   -0.20445E-04   -0.92789E-05 42126   0.280E-01    0.175E-02
DAV:  28    -0.618647243669E+02   -0.54222E-05   -0.12177E-05 25962   0.141E-01    0.134E-02
DAV:  29    -0.618647174990E+02    0.68679E-05   -0.27116E-04 48588   0.552E-01    0.786E-03
DAV:  30    -0.618647261397E+02   -0.86406E-05   -0.20853E-05 36213   0.651E-02    0.361E-03
DAV:  31    -0.618647247545E+02    0.13851E-05   -0.10537E-05 21405   0.125E-01
   1 F= -.61864725E+02 E0= -.61864724E+02  d E =-.554529E-06  mag=     8.0000

SbF5, as DFT relaxed it:
I4/m; a 6.252, b 6.252, c 4.055, α 90.0, β 90.0, γ 90.0
Sb 2a 0.000 0.000 0.000
F 8h 0.091 0.283 0.000
F 2b 0.000 0.000 0.500
Sb has 6 F at 1.86–2.03 Å.

The relaxation of SbF5 on the coarser k-mesh, printed by the script:
step  energy/eV  volume/Å³  force/(eV/Å)  pressure/GPa  cycles
   1  -53.82195     88.633        0.1009        -1.509      12
   2   -53.8356      86.87        0.0824        -1.272      10
   3  -53.86669     81.598        0.0035        -0.416      12
   4  -53.86737     77.493        0.0653         0.733      11
   5  -53.87057     79.522        0.0063        -0.043      13
   6  -53.87056     79.251        0.0097        -0.021      11

VASP's OSZICAR for SbF5, on the final 7×5×5 k-mesh:
       N       E                     dE             d eps       ncg     rms          rms(c)
DAV:   1    -0.538802781594E+02   -0.53880E+02   -0.11073E+00  9232   0.342E+01    0.154E+00
DAV:   2    -0.538713658408E+02    0.89123E-02   -0.97993E-02 11880   0.932E+00    0.925E-01
DAV:   3    -0.538705530728E+02    0.81277E-03   -0.16508E-02 12832   0.429E+00    0.577E-01
DAV:   4    -0.538708927997E+02   -0.33973E-03   -0.23633E-03 12840   0.744E-01    0.293E-01
DAV:   5    -0.538708999998E+02   -0.72001E-05   -0.11089E-04 12440   0.212E-01    0.626E-02
DAV:   6    -0.538708940431E+02    0.59567E-05   -0.21272E-05 12376   0.236E-01    0.969E-03
DAV:   7    -0.538708901412E+02    0.39019E-05   -0.34091E-06  6752   0.757E-02    0.270E-03
DAV:   8    -0.538708892725E+02    0.86873E-06   -0.62960E-07  5448   0.237E-02
   1 F= -.53870889E+02 E0= -.53870889E+02  d E =-.100504E-34

Co2F7, as DFT relaxed it:
P21; a 7.193, b 4.808, c 12.691, α 90.0, β 96.6, γ 90.0
Co 2a 0.971 0.742 0.892
Co 2a 0.909 0.239 0.673
Co 2a 0.589 0.734 0.321
Co 2a 0.528 0.240 0.105
F 2a 0.990 0.549 0.188
F 2a 0.970 0.937 0.609
F 2a 0.836 0.879 0.322
F 2a 0.776 0.109 0.119
F 2a 0.826 0.441 0.565
F 2a 0.933 0.441 0.978
F 2a 0.876 0.538 0.768
F 2a 0.604 0.573 0.181
F 2a 0.665 0.414 0.373
F 2a 0.721 0.874 0.908
F 2a 0.674 0.100 0.700
F 2a 0.544 0.902 0.437
F 2a 0.500 0.052 0.236
F 2a 0.442 0.916 0.026
Co has 6 F at 1.73–2.05 Å.

The relaxation of Co2F7 on the coarser k-mesh, printed by the script:
step   energy/eV  volume/Å³  force/(eV/Å)  pressure/GPa  cycles
   1  -258.05774    468.438        1.6293          6.59       5
   2  -258.14481    477.869        1.4465         5.549      31
   3  -258.48465     465.74        1.2896         5.226       5
   4  -258.77688    451.756        1.1417         4.973       5
   5  -259.07799    437.397        0.8701         4.406      21
   6  -259.07746    437.397        0.8675         4.385       5
   7  -259.27705    446.202        0.4917         2.204      25
   8  -259.48105    442.636        0.3312         1.184      21
   9  -259.57537    436.598         0.232         0.562      19
  10  -259.59473    435.089        0.0814        -0.087      20
  11  -259.60175    436.096        0.0756        -0.288      15
  12  -259.60634    436.612        0.0478        -0.003      15
  13  -259.60717    436.021        0.0334         0.046      15

VASP's OSZICAR for Co2F7, on the final 5×3×2 k-mesh:
       N       E                     dE             d eps       ncg     rms          rms(c)
DAV:   1     0.111209359086E+05    0.11121E+05   -0.14552E+05 15940   0.388E+03
DAV:   2     0.336921568895E+04   -0.77517E+04   -0.68755E+04 14430   0.152E+03
DAV:   3     0.439848014443E+03   -0.29294E+04   -0.27226E+04 18785   0.974E+02
DAV:   4    -0.264318800165E+03   -0.70417E+03   -0.62031E+03 19835   0.569E+02
DAV:   5    -0.441397971833E+03   -0.17708E+03   -0.15722E+03 19705   0.431E+02
DAV:   6    -0.481017270334E+03   -0.39619E+02   -0.37420E+02 18860   0.238E+02    0.637E+01
DAV:   7    -0.275690589769E+03    0.20533E+03   -0.29088E+02 18660   0.266E+02    0.307E+01
DAV:   8    -0.261211465003E+03    0.14479E+02   -0.11341E+02 20640   0.254E+02    0.485E+01
DAV:   9    -0.260913748707E+03    0.29772E+00   -0.25195E+01 19560   0.119E+02    0.210E+01
DAV:  10    -0.259960729035E+03    0.95302E+00   -0.47306E+00 18660   0.675E+01    0.145E+01
DAV:  11    -0.259360223077E+03    0.60051E+00   -0.18769E+00 20080   0.341E+01    0.106E+01
DAV:  12    -0.259562319499E+03   -0.20210E+00   -0.21775E+00 15820   0.349E+01    0.585E+00
DAV:  13    -0.259571818500E+03   -0.94990E-02   -0.11313E+00 20100   0.144E+01    0.422E+00
DAV:  14    -0.259589065462E+03   -0.17247E-01   -0.39889E-01 15640   0.187E+01    0.236E+00
DAV:  15    -0.259602461130E+03   -0.13396E-01   -0.14301E-01 20430   0.849E+00    0.146E+00
DAV:  16    -0.259608585285E+03   -0.61242E-02   -0.40338E-02 20510   0.506E+00    0.928E-01
DAV:  17    -0.259609351695E+03   -0.76641E-03   -0.13566E-02 19150   0.289E+00    0.624E-01
DAV:  18    -0.259610675831E+03   -0.13241E-02   -0.83594E-03 19900   0.249E+00    0.451E-01
DAV:  19    -0.259612245495E+03   -0.15697E-02   -0.85975E-03 20630   0.224E+00    0.297E-01
DAV:  20    -0.259613384603E+03   -0.11391E-02   -0.32870E-03 20440   0.117E+00    0.246E-01
DAV:  21    -0.259614026641E+03   -0.64204E-03   -0.99504E-04 19060   0.993E-01    0.148E-01
DAV:  22    -0.259614605559E+03   -0.57892E-03   -0.86189E-04 16870   0.787E-01    0.963E-02
DAV:  23    -0.259614909501E+03   -0.30394E-03   -0.59084E-04 18360   0.495E-01    0.792E-02
DAV:  24    -0.259615093606E+03   -0.18411E-03   -0.12090E-04 13060   0.378E-01    0.706E-02
DAV:  25    -0.259615200308E+03   -0.10670E-03   -0.19337E-04 13540   0.409E-01    0.620E-02
DAV:  26    -0.259615273314E+03   -0.73006E-04   -0.50656E-04 15850   0.702E-01    0.445E-02
DAV:  27    -0.259615362377E+03   -0.89063E-04   -0.47233E-04 16120   0.362E-01    0.266E-02
DAV:  28    -0.259615381781E+03   -0.19404E-04   -0.34307E-05  8730   0.119E-01    0.162E-02
DAV:  29    -0.259615376167E+03    0.56142E-05   -0.15756E-05  7440   0.960E-02
   1 F= -.25961538E+03 E0= -.25961538E+03  d E =-.263658E-07  mag=    35.9993

The lowest states of the two searches for CoF3, in the potential:
group  atoms  Å³/atom  meV/atom
R-3c       8    11.59       0.0
R-3c       8    11.59       0.0
C2/c      24    11.81       2.7
C2/c      24    11.82       2.7
Pnma      16    11.90       3.7
Pnma      16    11.90       3.7
Im-3      16    12.25       8.8
Im-3      16    12.23       8.9
P6322     24    11.20       8.9
Cmmm      32    12.44      11.8
R32       16    11.12      11.8
Cmcm      24    13.63      12.3

The lowest of them:
R-3c; a 4.927, b 4.927, c 13.226, α 90.0, β 90.0, γ 120.0
Co 6b 0.000 0.000 0.500
F 18e 0.333 0.044 0.417
Co has 6 F at 1.90 Å.

The lowest states of the two searches for Co2F5, in the potential:
group  atoms  Å³/atom  meV/atom
C2221     14    11.28       0.0
C2221     14    11.28       0.0
P21       28    11.36       9.5
P1        28    11.32      10.6
P1        28    11.32      10.6
C2        14    11.38      17.5
C2        14    11.38      17.5
P-1       14    11.28      18.9
P-1       14    11.28      18.9
Pca21     56    12.01      23.2
Pca21     56    12.01      23.2
Pnma      28    12.14      23.6

The lowest of them:
C2221; a 4.736, b 14.490, c 4.603, α 90.0, β 90.0, γ 90.0
Co 4b 0.500 0.808 0.750
Co 4b 0.000 0.909 0.250
F 8c 0.802 0.602 0.505
F 8c 0.673 0.697 0.967
F 4a 0.163 0.000 0.000
Co has 6 F at 1.83–2.06 Å.

The lowest states of the two searches for CoSbF8, in the potential:
group   atoms  Å³/atom  meV/atom
P21212     20    12.31       0.0
P21        20    14.55       1.9
P21        20    14.54       1.9
P21212     20    12.29       2.7
P-1        20    13.59       3.7
P1         20    15.47       6.5
P-1        40    14.33       6.8
P2         20    12.66       7.9
P1         20    15.04       9.4
P1         20    13.51      11.3
P2/c       20    13.23      11.6
P-1        20    14.47      11.7

The lowest of them:
P21212; a 4.587, b 4.788, c 11.210, α 90.0, β 90.0, γ 90.0
Co 2a 0.000 0.000 0.434
Sb 2b 0.000 0.500 0.823
F 4c 0.261 0.850 0.314
F 4c 0.264 0.805 0.550
F 4c 0.230 0.811 0.798
F 4c 0.249 0.329 0.928
Co has 6 F at 1.83–2.01 Å; Sb has 6 F at 1.83–2.01 Å.

The lowest states of the two searches for CoSb2F13, in the potential:
group  atoms  Å³/atom  meV/atom
P-1       32    13.64       0.0
P1        16    13.87       1.8
P1        16    13.95       2.5
P1        16    13.95       2.5
P1        16    13.89       2.5
P1        16    13.90       2.5
P1        16    13.92       2.8
P1        32    14.16       4.9
P1        16    14.19       5.4
P21       32    14.52       6.2
P1        16    14.08       7.0
P1        16    14.91       7.5

The lowest of them:
P-1; a 4.908, b 9.189, c 10.101, α 80.5, β 76.4, γ 86.2
Co 2i 0.811 0.235 0.970
Sb 2i 0.655 0.999 0.707
Sb 2i 0.381 0.502 0.771
F 2i 0.552 0.124 0.121
F 2i 0.448 0.125 0.397
F 2i 0.057 0.380 0.818
F 2i 0.724 0.120 0.841
F 2i 0.674 0.888 0.282
F 2i 0.866 0.127 0.566
F 2i 0.112 0.140 0.990
F 2i 0.960 0.884 0.741
F 2i 0.411 0.620 0.344
F 2i 0.166 0.610 0.913
F 2i 0.764 0.381 0.362
F 2i 0.677 0.616 0.771
F 2i 0.506 0.630 0.076
Co has 5 F at 1.70–2.02 Å; Sb has 6 F at 1.83–2.00 Å.

The lowest states of the two searches for Co2SbF10, in the potential:
group  atoms  Å³/atom  meV/atom
P-1       26    13.15       0.0
P-1       13    13.69       2.6
P-1       13    13.70       2.6
P-1       26    13.78       3.7
P1        26    12.56       6.1
P-1       26    13.75       6.1
P-1       26    13.62       7.5
P-1       26    13.79       8.3
Cc        26    13.63       9.0
C2/c      26    13.53      13.6
C2/c      26    13.54      13.6
C2/c      26    13.68      20.4

The lowest of them:
P-1; a 5.335, b 7.419, c 9.709, α 108.7, β 90.1, γ 109.0
Co 2i 0.502 0.003 0.750
Co 1b 0.000 0.000 0.500
Co 1a 0.000 0.000 0.000
Sb 1c 0.000 0.500 0.000
Sb 1h 0.500 0.500 0.500
F 2i 0.332 0.698 0.096
F 2i 0.377 0.512 0.327
F 2i 0.353 0.698 0.604
F 2i 0.122 0.491 0.822
F 2i 0.140 0.293 0.000
F 2i 0.170 0.290 0.492
F 2i 0.778 0.927 0.334
F 2i 0.264 0.930 0.889
F 2i 0.221 0.073 0.167
F 2i 0.742 0.080 0.613
Co has 6 F at 1.82–2.13 Å; Sb has 6 F at 1.84–1.92 Å.

The lowest states of the two searches for TiCoF7, in the potential:
group  atoms  Å³/atom  meV/atom
P-1       18    12.62       0.0
P-1       18    12.61       0.0
C2        18    12.61       0.1
C2        18    12.61       0.1
P21       18    12.81       0.9
P21       18    12.81       0.9
Cm        18    12.81       1.1
Cm        18    12.81       1.1
Cmcm      18    12.77       1.2
Cmcm      18    12.77       1.2
P21       18    12.78       1.2
P21       18    12.78       1.2

The lowest of them:
P-1; a 5.203, b 5.352, c 8.541, α 90.7, β 107.3, γ 90.0
Ti 2i 0.128 0.763 0.769
Co 2i 0.638 0.263 0.769
F 2i 0.332 0.749 0.004
F 2i 0.588 0.040 0.253
F 2i 0.625 0.269 0.566
F 2i 0.681 0.527 0.253
F 2i 0.871 0.564 0.826
F 2i 0.034 0.950 0.174
F 2i 0.059 0.230 0.435
Ti has 6 F at 1.73–1.98 Å; Co has 6 F at 1.71–1.99 Å.

The lowest states of the two searches for Ti2CoF11, in the potential:
group  atoms  Å³/atom  meV/atom
C2/c      28    12.50       0.0
P-1       28    12.96       4.1
P-1       28    12.96       4.1
P-1       28    13.55       7.9
P-1       28    13.55       7.9
P-1       28    13.46       8.4
P-1       28    13.35       8.5
P-1       28    13.35       8.5
P-1       28    13.92      10.6
C2/m      28    13.95      10.6
P1        28    12.24      21.0
Pc        28    13.21      21.6

The lowest of them:
C2/c; a 19.885, b 4.916, c 7.336, α 90.0, β 102.5, γ 90.0
Ti 8f 0.356 0.507 0.444
Co 4b 0.000 0.500 0.500
F 8f 0.416 0.202 0.414
F 8f 0.052 0.189 0.971
F 4e 0.000 0.394 0.250
F 8f 0.320 0.189 0.998
F 8f 0.282 0.325 0.352
F 8f 0.134 0.122 0.303
Ti has 6 F at 1.73–2.00 Å; Co has 6 F at 1.88–1.92 Å.

The lowest of them:
P-1; a 5.049, b 5.347, c 11.407, α 99.3, β 102.5, γ 90.0
Ti 2i 0.169 0.166 0.834
Co 2i 0.666 0.663 0.829
Co 1h 0.500 0.500 0.500
Co 1b 0.000 0.000 0.500
F 2i 0.490 0.361 0.872
F 2i 0.850 0.970 0.796
F 2i 0.203 0.082 0.672
F 2i 0.135 0.248 0.994
F 2i 0.365 0.884 0.871
F 2i 0.977 0.447 0.796
F 2i 0.820 0.721 0.540
F 2i 0.533 0.429 0.341
F 2i 0.728 0.210 0.537
Ti has 6 F at 1.85–1.88 Å; Co has 6 F at 1.83–2.03 Å.

The lowest states of the two searches for TiCoSbF12, in the potential:
group  atoms  Å³/atom  meV/atom
Pc        30    12.89       0.0
P1        15    13.91       0.5
P1        15    13.91       0.5
P1        30    13.21       2.9
P1        45    13.24       5.1
P1        15    12.80       7.6
P1        15    12.79       7.6
P2        15    12.39       8.3
Cc        30    13.35       8.7
P1        30    14.75       8.7
Pc        30    12.80      10.3
Pc        30    12.94      11.5

The lowest of them:
Pc; a 5.381, b 5.070, c 14.664, α 90.0, β 104.9, γ 90.0
Ti 2a 0.745 0.222 0.242
Co 2a 0.269 0.721 0.270
Sb 2a 0.010 0.752 0.008
F 2a 0.978 0.502 0.283
F 2a 0.649 0.343 0.130
F 2a 0.366 0.845 0.381
F 2a 0.155 0.609 0.135
F 2a 0.284 0.623 0.967
F 2a 0.189 0.061 0.048
F 2a 0.864 0.103 0.381
F 2a 0.830 0.444 0.968
F 2a 0.736 0.880 0.049
F 2a 0.489 0.407 0.283
F 2a 0.021 0.016 0.228
F 2a 0.539 0.920 0.228
Ti has 6 F at 1.71–2.07 Å; Co has 6 F at 1.70–2.00 Å; Sb has 6 F at 1.85–1.97 Å.

The lowest states of the two searches for YbCoF6, in the potential:
group    atoms  Å³/atom  meV/atom
P-1         32    12.32       0.0
P-1         32    11.59       0.4
P1          16    12.34       1.1
P1          16    12.31       1.3
P1          16    12.31       1.3
P21         16    12.34       3.6
P21         16    12.34       3.6
C2/m        16    11.76       5.8
C2/m        16    11.76       5.8
P212121     32    12.35       6.5
P-1         16    12.48       8.7
P1          32    12.25       9.9

The lowest of them:
P-1; a 5.434, b 8.528, c 8.775, α 82.7, β 82.1, γ 79.8
Yb 2i 0.818 0.086 0.196
Yb 2i 0.202 0.422 0.307
Co 2i 0.671 0.219 0.595
Co 2i 0.321 0.276 0.906
F 2i 0.396 0.335 0.514
F 2i 0.568 0.150 0.009
F 2i 0.585 0.307 0.237
F 2i 0.094 0.205 0.270
F 2i 0.100 0.395 0.779
F 2i 0.911 0.115 0.712
F 2i 0.420 0.110 0.747
F 2i 0.245 0.425 0.050
F 2i 0.085 0.131 0.984
F 2i 0.724 0.072 0.450
F 2i 0.588 0.372 0.764
F 2i 0.884 0.378 0.507
Yb has 8 F at 2.11–2.53 Å; Co has 6 F at 1.81–2.07 Å.

The lowest states of the two searches for YbTiCoF10, in the potential:
group  atoms  Å³/atom  meV/atom
P-1       52    13.26       0.0
P-1       26    13.41       0.5
P2/c      52    13.79       1.0
P2/c      26    13.81       1.0
P-1       52    13.79       1.3
P-1       26    13.80       1.6
P-1       26    13.80       1.6
P-1       52    13.79       1.6
P1        52    13.77       2.0
P-1       26    13.11       5.0
P1        26    13.97       6.0
P2/c      52    13.22       7.8

The lowest of them:
P-1; a 8.478, b 9.319, c 10.104, α 109.4, β 91.5, γ 111.7
Yb 2i 0.752 0.378 0.706
Yb 2i 0.264 0.133 0.799
Ti 2i 0.128 0.283 0.493
Ti 2i 0.876 0.215 0.995
Co 2i 0.439 0.595 0.827
Co 2i 0.559 0.906 0.659
F 2i 0.745 0.324 0.093
F 2i 0.029 0.139 0.891
F 2i 0.966 0.334 0.601
F 2i 0.273 0.204 0.383
F 2i 0.571 0.261 0.514
F 2i 0.618 0.543 0.753
F 2i 0.366 0.956 0.695
F 2i 0.400 0.242 0.012
F 2i 0.685 0.080 0.616
F 2i 0.531 0.265 0.785
F 2i 0.324 0.415 0.872
F 2i 0.473 0.761 0.755
F 2i 0.304 0.464 0.629
F 2i 0.687 0.049 0.862
F 2i 0.933 0.619 0.875
F 2i 0.048 0.895 0.639
F 2i 0.867 0.575 0.598
F 2i 0.886 0.332 0.872
F 2i 0.161 0.921 0.903
F 2i 0.161 0.171 0.611
Yb has 8 F at 2.11–2.44 Å; Ti has 6 F at 1.83–1.90 Å; Co has 6 F at 1.79–2.05 Å.

The lowest states of the two searches for CoAuF6, in the potential:
group  atoms  Å³/atom  meV/atom
P1        24    13.34       0.0
P21/c     32    13.65       0.5
C2        16    13.31       2.9
C2        16    13.31       2.9
P-1       24    13.24       3.7
P1        24    13.22       4.3
P-1       32    13.21       4.3
P-1       32    13.21       4.3
P21       16    12.03       4.5
P21       16    13.36       4.8
P-1       32    13.29       5.1
P1        16    13.13       5.2

The lowest of them:
P1; a 4.966, b 4.995, c 14.926, α 94.1, β 91.0, γ 119.8
Co 0.884 0.387 0.645
Co 0.154 0.961 0.353
Co 0.519 0.667 0.500
Au 0.346 0.197 0.811
Au 0.933 0.034 0.999
Au 0.769 0.338 0.189
F 0.471 0.024 0.900
F 0.571 0.394 0.570
F 0.139 0.318 0.904
F 0.900 0.672 0.724
F 0.817 0.028 0.579
F 0.221 0.380 0.721
F 0.833 0.696 0.915
F 0.555 0.078 0.724
F 0.207 0.652 0.571
F 0.454 0.928 0.421
F 0.417 0.085 0.110
F 0.840 0.696 0.431
F 0.131 0.604 0.270
F 0.039 0.394 0.088
F 0.881 0.946 0.275
F 0.212 0.316 0.427
F 0.506 0.284 0.286
F 0.732 0.762 0.087
Co has 6 F at 1.75–2.07 Å; Au has 4 F at 1.87–2.00 Å.
